# Phonons of WO3 in DFT: Al2ZnW3O13

Calculated with VASP (r²SCAN+rVV10) and phonopy.

## The displacements

| Run | Atom | Displacement (Å) | Energy above the undisplaced cell (meV) | Restoring force over displacement (eV/Å²) | Electronic steps |
| --- | --- | --- | --- | --- | --- |
| 1 | O 1 | −0.0139 0.0144 0.0000 | 1.73 | 8.730 | 10 |
| 2 | O 1 | 0.0136 −0.0004 −0.0146 | 3.52 | 17.884 | 10 |
| 3 | O 1 | −0.0143 −0.0140 0.0000 | 1.17 | 5.877 | 10 |
| 4 | O 5 | −0.0139 0.0144 0.0000 | 1.66 | 8.523 | 9 |
| 5 | O 5 | 0.0136 −0.0004 −0.0146 | 6.00 | 29.374 | 11 |
| 6 | O 5 | −0.0143 −0.0140 0.0000 | 1.23 | 5.860 | 10 |
| 7 | O 9 | −0.0139 0.0144 0.0000 | 1.37 | 7.242 | 10 |
| 8 | O 9 | 0.0136 −0.0004 −0.0146 | 4.06 | 19.901 | 10 |
| 9 | O 9 | −0.0143 −0.0140 0.0000 | 1.26 | 6.012 | 10 |
| 10 | O 13 | −0.0139 0.0144 0.0000 | 1.54 | 7.777 | 10 |
| 11 | O 13 | 0.0136 −0.0004 −0.0146 | 6.58 | 33.741 | 10 |
| 12 | O 13 | −0.0143 −0.0140 0.0000 | 1.24 | 5.730 | 10 |
| 13 | O 17 | −0.0139 0.0144 0.0000 | 5.10 | 26.613 | 10 |
| 14 | O 17 | 0.0136 −0.0004 −0.0146 | 4.59 | 22.528 | 10 |
| 15 | O 17 | −0.0143 −0.0140 0.0000 | 3.25 | 16.687 | 10 |
| 16 | O 21 | −0.0139 0.0144 0.0000 | 4.00 | 20.835 | 10 |
| 17 | O 21 | 0.0136 −0.0004 −0.0146 | 4.76 | 22.987 | 10 |
| 18 | O 21 | −0.0143 −0.0140 0.0000 | 4.42 | 22.481 | 10 |
| 19 | O 25 | −0.0139 0.0144 0.0000 | 4.33 | 22.040 | 10 |
| 20 | O 25 | 0.0136 −0.0004 −0.0146 | 3.64 | 17.644 | 10 |
| 21 | O 25 | −0.0143 −0.0140 0.0000 | 4.10 | 20.994 | 10 |
| 22 | O 29 | −0.0139 0.0144 0.0000 | 3.17 | 16.577 | 10 |
| 23 | O 29 | 0.0136 −0.0004 −0.0146 | 3.63 | 17.428 | 10 |
| 24 | O 29 | −0.0143 −0.0140 0.0000 | 5.26 | 27.215 | 10 |
| 25 | O 33 | −0.0139 0.0144 0.0000 | 5.05 | 25.785 | 10 |
| 26 | O 33 | 0.0136 −0.0004 −0.0146 | 1.45 | 7.444 | 10 |
| 27 | O 33 | −0.0143 −0.0140 0.0000 | 4.29 | 21.002 | 10 |
| 28 | O 37 | −0.0139 0.0144 0.0000 | 3.82 | 19.087 | 10 |
| 29 | O 37 | 0.0136 −0.0004 −0.0146 | 1.60 | 8.053 | 10 |
| 30 | O 37 | −0.0143 −0.0140 0.0000 | 5.18 | 25.511 | 10 |
| 31 | O 41 | −0.0139 0.0144 0.0000 | 3.86 | 19.336 | 10 |
| 32 | O 41 | 0.0136 −0.0004 −0.0146 | 1.62 | 8.462 | 10 |
| 33 | O 41 | −0.0143 −0.0140 0.0000 | 4.73 | 22.951 | 10 |
| 34 | O 45 | −0.0139 0.0144 0.0000 | 4.72 | 24.109 | 10 |
| 35 | O 45 | 0.0136 −0.0004 −0.0146 | 1.84 | 9.018 | 10 |
| 36 | O 45 | −0.0143 −0.0140 0.0000 | 3.88 | 19.523 | 10 |
| 37 | W 49 | −0.0139 0.0144 0.0000 | 8.60 | 42.596 | 10 |
| 38 | W 49 | 0.0136 −0.0004 −0.0146 | 8.56 | 43.886 | 10 |
| 39 | W 49 | −0.0143 −0.0140 0.0000 | 7.96 | 39.180 | 10 |
| 40 | W 53 | −0.0139 0.0144 0.0000 | 8.63 | 42.163 | 10 |
| 41 | W 53 | 0.0136 −0.0004 −0.0146 | 9.92 | 49.386 | 9 |
| 42 | W 53 | −0.0143 −0.0140 0.0000 | 8.06 | 39.533 | 10 |
| 43 | W 57 | −0.0139 0.0144 0.0000 | 8.27 | 42.063 | 10 |
| 44 | W 57 | 0.0136 −0.0004 −0.0146 | 9.90 | 49.870 | 10 |
| 45 | W 57 | −0.0143 −0.0140 0.0000 | 8.70 | 43.301 | 10 |
| 46 | W 61 | −0.0139 0.0144 0.0000 | 8.52 | 43.934 | 10 |
| 47 | W 61 | 0.0136 −0.0004 −0.0146 | 8.56 | 41.754 | 10 |
| 48 | W 61 | −0.0143 −0.0140 0.0000 | 8.72 | 43.984 | 10 |
| 49 | O 1 | 0.0139 −0.0144 −0.0000 | 1.79 | 8.906 | 10 |
| 50 | O 1 | −0.0136 0.0004 0.0146 | 3.63 | 17.882 | 10 |
| 51 | O 1 | 0.0143 0.0140 −0.0000 | 1.17 | 5.884 | 10 |
| 52 | O 5 | 0.0139 −0.0144 −0.0000 | 1.75 | 8.604 | 10 |
| 53 | O 5 | −0.0136 0.0004 0.0146 | 6.14 | 31.338 | 10 |
| 54 | O 5 | 0.0143 0.0140 −0.0000 | 1.09 | 5.756 | 10 |
| 55 | O 9 | 0.0139 −0.0144 −0.0000 | 1.50 | 7.110 | 10 |
| 56 | O 9 | −0.0136 0.0004 0.0146 | 3.94 | 20.036 | 10 |
| 57 | O 9 | 0.0143 0.0140 −0.0000 | 1.13 | 5.902 | 10 |
| 58 | O 13 | 0.0139 −0.0144 −0.0000 | 1.54 | 7.640 | 10 |
| 59 | O 13 | −0.0136 0.0004 0.0146 | 6.46 | 31.451 | 10 |
| 60 | O 13 | 0.0143 0.0140 −0.0000 | 1.05 | 5.725 | 10 |
| 61 | O 17 | 0.0139 −0.0144 −0.0000 | 5.23 | 25.046 | 10 |
| 62 | O 17 | −0.0136 0.0004 0.0146 | 4.37 | 22.226 | 10 |
| 63 | O 17 | 0.0143 0.0140 −0.0000 | 3.49 | 16.965 | 10 |
| 64 | O 21 | 0.0139 −0.0144 −0.0000 | 4.12 | 19.790 | 10 |
| 65 | O 21 | −0.0136 0.0004 0.0146 | 4.43 | 23.006 | 10 |
| 66 | O 21 | 0.0143 0.0140 −0.0000 | 4.60 | 22.577 | 10 |
| 67 | O 25 | 0.0139 −0.0144 −0.0000 | 4.49 | 22.078 | 10 |
| 68 | O 25 | −0.0136 0.0004 0.0146 | 3.58 | 18.485 | 10 |
| 69 | O 25 | 0.0143 0.0140 −0.0000 | 4.08 | 19.939 | 10 |
| 70 | O 29 | 0.0139 −0.0144 −0.0000 | 3.50 | 16.789 | 10 |
| 71 | O 29 | −0.0136 0.0004 0.0146 | 3.48 | 18.096 | 10 |
| 72 | O 29 | 0.0143 0.0140 −0.0000 | 5.32 | 25.684 | 10 |
| 73 | O 33 | 0.0139 −0.0144 −0.0000 | 5.00 | 24.434 | 10 |
| 74 | O 33 | −0.0136 0.0004 0.0146 | 1.50 | 7.365 | 10 |
| 75 | O 33 | 0.0143 0.0140 −0.0000 | 4.13 | 21.119 | 10 |
| 76 | O 37 | 0.0139 −0.0144 −0.0000 | 3.85 | 19.265 | 10 |
| 77 | O 37 | −0.0136 0.0004 0.0146 | 1.63 | 8.158 | 10 |
| 78 | O 37 | 0.0143 0.0140 −0.0000 | 5.36 | 27.252 | 10 |
| 79 | O 41 | 0.0139 −0.0144 −0.0000 | 3.90 | 19.493 | 11 |
| 80 | O 41 | −0.0136 0.0004 0.0146 | 1.77 | 8.552 | 10 |
| 81 | O 41 | 0.0143 0.0140 −0.0000 | 4.66 | 24.009 | 10 |
| 82 | O 45 | 0.0139 −0.0144 −0.0000 | 4.66 | 22.858 | 10 |
| 83 | O 45 | −0.0136 0.0004 0.0146 | 1.74 | 8.949 | 10 |
| 84 | O 45 | 0.0143 0.0140 −0.0000 | 3.83 | 19.054 | 11 |
| 85 | W 49 | 0.0139 −0.0144 −0.0000 | 8.34 | 42.067 | 10 |
| 86 | W 49 | −0.0136 0.0004 0.0146 | 8.80 | 42.886 | 10 |
| 87 | W 49 | 0.0143 0.0140 −0.0000 | 7.89 | 40.069 | 10 |
| 88 | W 53 | 0.0139 −0.0144 −0.0000 | 8.50 | 43.485 | 10 |
| 89 | W 53 | −0.0136 0.0004 0.0146 | 10.24 | 51.469 | 10 |
| 90 | W 53 | 0.0143 0.0140 −0.0000 | 7.95 | 40.581 | 10 |
| 91 | W 57 | 0.0139 −0.0144 −0.0000 | 8.36 | 41.091 | 9 |
| 92 | W 57 | −0.0136 0.0004 0.0146 | 9.73 | 48.327 | 10 |
| 93 | W 57 | 0.0143 0.0140 −0.0000 | 8.87 | 44.555 | 10 |
| 94 | W 61 | 0.0139 −0.0144 −0.0000 | 8.75 | 42.385 | 10 |
| 95 | W 61 | −0.0136 0.0004 0.0146 | 8.23 | 42.252 | 10 |
| 96 | W 61 | 0.0143 0.0140 −0.0000 | 8.65 | 42.904 | 10 |

## The run that the report quotes

```
DAV:   4    -0.127642450903E+04    0.39002E+00   -0.96823E-01  7644   0.365E+00    0.131E+00
DAV:   5    -0.127643644532E+04   -0.11936E-01   -0.72935E-02  7440   0.880E-01    0.109E+00
DAV:   6    -0.127643601541E+04    0.42991E-03   -0.44474E-03  7408   0.235E-01    0.554E-01
DAV:   7    -0.127643590380E+04    0.11161E-03   -0.51929E-04  7856   0.101E-01    0.981E-02
DAV:   8    -0.127643591392E+04   -0.10116E-04   -0.49498E-05  7156   0.313E-02    0.662E-02
DAV:   9    -0.127643591384E+04    0.75175E-07   -0.20965E-05  6800   0.183E-02    0.304E-02
DAV:  10    -0.127643591390E+04   -0.58069E-07   -0.14663E-06  3352   0.894E-03
   1 F= -.12764359E+04 E0= -.12764359E+04  d E =-.172453E-15
```

```
  FREE ENERGIE OF THE ION-ELECTRON SYSTEM (eV)
  ---------------------------------------------------
  free  energy   TOTEN  =     -1276.43591390 eV

  energy  without entropy=    -1276.43591390  energy(sigma->0) =    -1276.43591390
 POSITION                                       TOTAL-FORCE (eV/Angst)
 -----------------------------------------------------------------------------------
     -8.91423     -0.34263     -3.74797        -0.006848      0.004961     -0.037483
     -1.61124     -0.35175     -3.75380        -0.041509      0.016399     -0.087294
     -5.90448      0.13860     -3.85316         0.011526      0.001960      0.034498
      1.39852      0.12949     -3.85899         0.016729      0.001217     -0.023308
     -8.92558     -3.91221     -0.04291        -0.001040      0.001773      0.013158
     -8.71506      3.46099     -0.04728        -0.000350      0.007291     -0.001301
      1.19934     -3.67413     -7.55968         0.001723      0.001441     -0.000042
      1.40986      3.69907     -7.56405        -0.000156     -0.005880     -0.005355
     -2.13030      3.94719     -3.86011        -0.002830      0.012627     -0.005777
     -2.34081     -3.42601     -3.85575        -0.001824      0.001544      0.015549
     -5.17490      3.21287     -3.75121         0.000695     -0.006230     -0.002949
     -5.38542     -4.16033     -3.74685         0.002954     -0.001460     -0.005123
     -2.35812      0.14397     -7.56081         0.004567      0.002706     -0.035339
      4.94488      0.13486     -7.56664        -0.148708      0.101998      0.574856
    -12.46059     -0.34800     -0.04032        -0.000414     -0.000062      0.032871
     -5.15760     -0.35711     -0.04615         0.014603     -0.004496     -0.030225
     -0.04400     -0.36610     -1.55425        -0.227516      0.076285      0.003625
     -7.34699     -0.35698     -1.54842         0.034344      0.000043     -0.013325
     -0.16872      0.14384     -6.05854         0.052641     -0.007651     -0.010495
     -7.47172      0.15295     -6.05271        -0.035644      0.004946     -0.002706
     -3.58260      3.32525     -1.59051        -0.025332     -0.000787      0.010818
     -3.79312     -4.04795     -1.58614         0.007228      0.008820      0.002268
     -3.72260      3.83480     -6.02082         0.008866      0.002984     -0.006842
     -3.93312     -3.53839     -6.01645         0.005239     -0.004319     -0.003642
     -7.23114      3.95609     -2.22531        -0.021735      0.000289      0.002069
     -7.44166     -3.41711     -2.22095         0.010542      0.009493      0.002916
     -0.07406      3.20397     -5.38601         0.006336      0.002995     -0.003807
     -0.28457     -4.16923     -5.38165         0.003790     -0.003504      0.000224
     -3.69873      0.25807     -2.22734         0.020699      0.025616      0.016074
    -11.00172      0.26718     -2.22151         0.034548      0.008884      0.002874
      3.48601     -0.48032     -5.38545         0.037134      0.001926     -0.013948
     -3.81699     -0.47121     -5.37962        -0.038471     -0.005478     -0.005067
     -5.07714      5.41264     -2.22153         0.013542     -0.028433      0.000466
     -5.28766     -1.96055     -2.21716         0.012422      0.046397     -0.007768
     -2.22806      1.74741     -5.38980        -0.002367      0.040642     -0.010815
     -2.43857     -5.62579     -5.38543        -0.005919     -0.028880     -0.008853
     -5.80403      1.74270     -1.58613         0.003727     -0.031787     -0.004890
     -6.01455     -5.63050     -1.58176         0.016549      0.040585      0.003408
     -1.50117      5.41736     -6.02520        -0.001792      0.040332     -0.011085
     -1.71169     -1.95584     -6.02083        -0.002976     -0.034004     -0.008723
      1.30934     -2.05257     -5.43058         0.006901      0.006649     -0.005251
     -5.99366     -2.04345     -5.42474        -0.000712      0.002157      0.001185
     -1.52206      1.83031     -2.18222        -0.061158     -0.100436      0.081169
     -8.82505      1.83942     -2.17638        -0.000222      0.012204     -0.002469
     -5.25525      1.62246     -5.98280        -0.005030      0.004207      0.003747
      2.04775      1.61335     -5.98863         0.003712     -0.003044     -0.003807
     -9.56346     -1.82649     -1.61833         0.002854      0.011107      0.003148
     -2.26047     -1.83560     -1.62416        -0.021460      0.041717      0.037696
     -1.76152      3.81449     -2.14456         0.025398     -0.070706     -0.022291
     -1.97204     -3.55871     -2.14020         0.023858     -0.046115     -0.025570
     -5.54368      3.34557     -5.46676        -0.007534     -0.000500      0.005179
     -5.75419     -4.02763     -5.46240        -0.011944      0.005488      0.011203
     -1.82451      0.11296     -1.64187         0.617762     -0.049663     -0.831723
     -9.11389      0.12163     -1.65068        -0.040664     -0.004248      0.033686
      1.59817     -0.33477     -5.95628        -0.076892      0.014203      0.041767
     -5.70482     -0.32566     -5.95045         0.050003     -0.014624     -0.043191
     -1.89272      3.65189     -5.97628        -0.012682     -0.054944      0.016961
     -2.10324     -3.72130     -5.97192         0.007068      0.050079     -0.012898
     -5.41247      3.50816     -1.63504         0.022586      0.047958      0.001534
     -5.62299     -3.86504     -1.63068        -0.028365     -0.057164      0.006624
     -2.03519     -0.04725     -5.43695         0.032407     -0.014332      0.157907
     -9.33818     -0.03814     -5.43112         0.032080     -0.017223      0.164383
      1.82247     -0.17500     -2.17584        -0.167053     -0.025778      0.015686
     -5.48053     -0.16589     -2.17001        -0.145886     -0.038179     -0.004189
 -----------------------------------------------------------------------------------
    total drift:                               -0.000054     -0.000416     -0.000273
```

## Frequencies at the wave vectors that the supercell holds, in THz

(0.500, 0.500, 0.500): 3.01 3.10 3.29 3.33 3.35 3.41 3.45 3.54 3.59 3.76 3.81 3.90 4.08 4.18 4.33 4.57 4.91 4.94 5.06 5.18 5.27 5.34 5.35 5.59 6.20 6.48 6.63 6.70 6.97 7.03 7.05 7.23 7.40 7.47 7.57 7.67 7.78 7.91 7.99 8.19 8.86 9.03 9.07 9.22 9.51 9.58 9.61 9.87 11.00 11.04 11.16 11.21 11.27 11.38 11.41 11.47 11.52 11.77 11.87 11.87 12.29 12.39 12.49 12.59 12.70 12.74 12.93 13.01 13.13 13.16 13.22 13.44 20.51 20.69 20.74 20.88 20.97 21.30 21.32 21.38 23.84 23.87 24.23 24.29 24.36 24.56 24.76 24.87 30.56 30.57 30.58 30.62 30.74 30.74 30.75 30.79

Further known sources of error: the phonons' missing dipole–dipole term.
